# A pull to the peak of the stress for S10: BeCr2Pt2F12

Its self-consistent runs, the preliminary ones and those for corrections included. Energies and band edges depend on the cutoff and k-points, and different programs and functionals share no zero. A gap that is reported also takes in k-points off these meshes
| Program | Functional | Cutoff (eV) | Cell | Å³/atom | k-points | Energy (eV) | Band edges on its mesh (eV) | Pressure (GPa) | Largest force (eV/Å) |
| --- | --- | --- | --- | --- | --- | --- | --- | --- | --- |
| Our DFT code | r2scan+rvv10 (spin) | 500 | Be2Pt4Cr4F24 | 11.852 | 13 | −83288.85853 |  | −0.428 | 0.1286 |
| Our DFT code | r2scan+rvv10 (spin) | 500 | Be2Pt4Cr4F24 | 11.839 | 26 | −83288.86844 |  | −0.001 | 0.0131 |
| Our DFT code | r2scan+rvv10 (spin) | 500 | Be2Pt4Cr4F24 | 11.839 | 68 | −83288.86841 |  | −0.001 | 0.0130 |
| Our DFT code | r2scan+rvv10 (spin) | 500 | Be2Pt4Cr4F24 | 11.839 | 50 | −83288.86843 |  | −0.001 | 0.0131 |
| Our DFT code | r2scan+rvv10 (spin) | 500 | Be2Pt4Cr4F24 | 11.891 | 42 | −83288.85807 |  | −0.368 | 0.0006 |
| Our DFT code | r2scan+rvv10 (spin) | 500 | Be2Pt4Cr4F24 | 12.010 | 42 | −83288.84033 |  | −1.124 | 0.0005 |
| Our DFT code | r2scan+rvv10 (spin) | 500 | Be2Pt4Cr4F24 | 12.010 | 42 | −83288.84176 |  | −1.080 | 0.0026 |
| Our DFT code | r2scan+rvv10 (spin) | 500 | Be2Pt4Cr4F24 | 11.890 | 42 | −83288.85002 |  | −0.240 | 0.0018 |
| Our DFT code | r2scan+rvv10 (spin) | 500 | Be2Pt4Cr4F24 | 11.890 | 42 | −83288.84732 |  | −0.247 | 0.0013 |
| Our DFT code | r2scan+rvv10 (spin) | 500 | Be2Pt4Cr4F24 | 11.890 | 42 | −83288.84392 |  | −0.308 | 0.0019 |
| Our DFT code | r2scan+rvv10 (spin) | 500 | Be2Pt4Cr4F24 | 11.871 | 42 | −83288.85832 |  | −0.269 | 0.0004 |
| Our DFT code | r2scan+rvv10 (spin) | 500 | Be2Pt4Cr4F24 | 11.959 | 42 | −83288.70769 |  | −1.048 | 0.0008 |
| Our DFT code | r2scan+rvv10 (spin) | 500 | Be2Pt4Cr4F24 | 11.971 | 42 | −83288.70782 |  | −1.087 | 0.0005 |
| Our DFT code | r2scan+rvv10 (spin) | 500 | Be2Pt4Cr4F24 | 12.084 | 42 | −83288.23158 |  | −2.102 | 0.0053 |
| Our DFT code | r2scan+rvv10 (spin) | 500 | Be2Pt4Cr4F24 | 12.084 | 82 | −83288.23162 |  | −2.102 | 0.0055 |
| Our DFT code | r2scan+rvv10 (spin) | 500 | Be2Pt4Cr4F24 | 12.107 | 82 | −83288.23187 |  | −2.225 | 0.0061 |
| Our DFT code | r2scan+rvv10 (spin) | 500 | Be2Pt4Cr4F24 | 12.222 | 82 | −83287.44335 |  | −3.271 | 0.0011 |
| Our DFT code | r2scan+rvv10 (spin) | 500 | Be2Pt4Cr4F24 | 12.246 | 82 | −83287.44418 |  | −3.338 | 0.0017 |
| Our DFT code | r2scan+rvv10 (spin) | 500 | Be2Pt4Cr4F24 | 12.366 | 82 | −83286.34229 |  | −4.399 | 0.0036 |
| Our DFT code | r2scan+rvv10 (spin) | 500 | Be2Pt4Cr4F24 | 12.439 | 82 | −83286.34779 |  | −4.562 | 0.0098 |
| Our DFT code | r2scan+rvv10 (spin) | 500 | Be2Pt4Cr4F24 | 12.468 | 82 | −83286.34942 |  | −4.554 | 0.0082 |
| Our DFT code | r2scan+rvv10 (spin) | 500 | Be2Pt4Cr4F24 | 12.675 | 82 | −83284.94379 |  | −6.043 | 0.0091 |
| Our DFT code | r2scan+rvv10 (spin) | 500 | Be2Pt4Cr4F24 | 12.621 | 82 | −83284.94456 |  | −5.783 | 0.0081 |
| Our DFT code | r2scan+rvv10 (spin) | 500 | Be2Pt4Cr4F24 | 12.639 | 82 | −83284.94530 |  | −5.853 | 0.0061 |
| Our DFT code | r2scan+rvv10 (spin) | 500 | Be2Pt4Cr4F24 | 12.793 | 82 | −83283.22071 |  | −7.095 | 0.0066 |
| Our DFT code | r2scan+rvv10 (spin) | 500 | Be2Pt4Cr4F24 | 12.796 | 82 | −83283.22318 |  | −7.108 | 0.0051 |
| Our DFT code | r2scan+rvv10 (spin) | 500 | Be2Pt4Cr4F24 | 12.938 | 82 | −83282.71335 | 5.2992 6.1180 | −4.878 | 0.0050 |
| Our DFT code | r2scan+rvv10 (spin) | 500 | Be2Pt4Cr4F24 | 12.947 | 42 | −83282.85388 | 5.2549 6.1748 | −4.267 | 0.0086 |
| Our DFT code | r2scan+rvv10 (spin) | 500 | Be2Pt4Cr4F24 | 13.064 | 42 | −83282.74053 | 5.3332 5.9332 | −5.128 | 0.0046 |
| Our DFT code | r2scan+rvv10 (spin) | 500 | Be2Pt4Cr4F24 | 13.034 | 42 | −83282.74716 | 5.3306 5.9590 | −4.934 | 0.0108 |
| Our DFT code | r2scan+rvv10 (spin) | 500 | Be2Pt4Cr4F24 | 12.991 | 42 | −83282.75312 | 5.2878 5.9835 | −4.630 | 0.0094 |
| Our DFT code | r2scan+rvv10 (spin) | 500 | Be2Pt4Cr4F24 | 12.951 | 42 | −83282.75825 | 5.2722 6.0098 | −4.295 | 0.0065 |
| Our DFT code | r2scan+rvv10 (spin) | 500 | Be2Pt4Cr4F24 | 12.968 | 42 | −83282.76003 | 5.2532 5.9855 | −4.353 | 0.0106 |
| Our DFT code | r2scan+rvv10 (spin) | 500 | Be2Pt4Cr4F24 | 12.993 | 42 | −83282.76210 | 5.2121 5.9249 | −4.435 | 0.0108 |
| Our DFT code | r2scan+rvv10 (spin) | 500 | Be2Pt4Cr4F24 | 12.719 | 82 | −83284.12136 |  | −6.514 | 0.0129 |
| Our DFT code | r2scan+rvv10 (spin) | 500 | Be2Pt4Cr4F24 | 12.869 | 82 | −83282.83463 |  | −5.107 | 0.0077 |
| Our DFT code | r2scan+rvv10 (spin) | 500 | Be2Pt4Cr4F24 | 12.895 | 42 | −83282.87171 |  | −5.246 | 0.0082 |
| Our DFT code | r2scan+rvv10 (spin) | 500 | Be2Pt4Cr4F24 | 12.893 | 42 | −83282.87445 |  | −5.226 | 0.0068 |
| Our DFT code | r2scan+rvv10 (spin) | 500 | Be2Pt4Cr4F24 | 12.758 | 82 | −83283.68112 |  | −6.823 | 0.0042 |
| Our DFT code | r2scan+rvv10 (spin) | 500 | Be2Pt4Cr4F24 | 12.833 | 82 | −83282.74881 |  | −7.364 | 0.0115 |
| Our DFT code | r2scan+rvv10 (spin) | 500 | Be2Pt4Cr4F24 | 12.834 | 82 | −83282.74940 |  | −7.375 | 0.0045 |
